# A comparison of methods: NaTi3Al3Br4Cl18 (part 1 of 2)

The nominal charges in NaTi3Al3Br4Cl18 are Na +1, Ti +4, Al +3, Br -1 and Cl -1.

VASP's OUTCAR for polymorph F1, relaxed in r2SCAN+D3(BJ)
  FREE ENERGIE OF THE ION-ELECTRON SYSTEM (eV)
  ---------------------------------------------------
  free  energy   TOTEN  =      -567.92266967 eV
  energy  without entropy=     -567.92266967  energy(sigma->0) =     -567.92266967
 Edisp (eV)   -4.94229
  in kB      -1.10844    -1.24177    -1.15469     0.01696    -0.02696     0.00704
  external pressure =       -1.17 kB  Pullay stress =        0.00 kB
 VOLUME and BASIS-vectors are now :
 -----------------------------------------------------------------------------
  energy-cutoff  :      600.00
  volume of cell :     1767.35
      direct lattice vectors                 reciprocal lattice vectors
     9.328190770 -0.003916736 -0.007125401     0.107210693  0.003833680  0.009371922
    -0.468071121 13.112103430 -0.009110781     0.000038348  0.076272534  0.008276534
    -1.207260402 -1.567592751 14.451770613     0.000052884  0.000049974  0.069205512
  length of vectors
     9.328194314 13.120458450 14.586586254     0.107687802  0.076720284  0.069205550

VASP's OUTCAR for polymorph F1, relaxed in r2SCAN+D4
  FREE ENERGIE OF THE ION-ELECTRON SYSTEM (eV)
  ---------------------------------------------------
  free  energy   TOTEN  =      -566.96523055 eV
  energy  without entropy=     -566.96523055  energy(sigma->0) =     -566.96523055
  Edisp (eV):   -3.91164
  in kB      -1.06376    -1.15172    -1.09915     0.01447     0.00642    -0.00044
  external pressure =       -1.10 kB  Pullay stress =        0.00 kB
 VOLUME and BASIS-vectors are now :
 -----------------------------------------------------------------------------
  energy-cutoff  :      600.00
  volume of cell :     1797.35
      direct lattice vectors                 reciprocal lattice vectors
     9.377424296 -0.007302370 -0.009150760     0.106651203  0.003850728  0.009338901
    -0.475270930 13.185972616 -0.009356808     0.000067093  0.075846425  0.008229057
    -1.216146965 -1.576295473 14.538479197     0.000067171  0.000051238  0.068794159
  length of vectors
     9.377431604 13.194538410 14.674164311     0.107128531  0.076291560  0.068794211

VASP's OUTCAR for polymorph F1, relaxed in r2SCAN+rVV10
  FREE ENERGIE OF THE ION-ELECTRON SYSTEM (eV)
  ---------------------------------------------------
  free  energy   TOTEN  =      -549.30076036 eV
  energy  without entropy=     -549.30076036  energy(sigma->0) =     -549.30076036
  in kB      -1.08771    -1.19603    -1.15931     0.01172    -0.02696    -0.01092
  external pressure =       -1.15 kB  Pullay stress =        0.00 kB
 VOLUME and BASIS-vectors are now :
 -----------------------------------------------------------------------------
  energy-cutoff  :      600.00
  volume of cell :     1739.96
      direct lattice vectors                 reciprocal lattice vectors
     9.282616020  0.003974950  0.005189364     0.107721349  0.003847061  0.009400812
    -0.465892520 13.046273695 -0.000344717    -0.000037444  0.076649121  0.008268148
    -1.198406213 -1.550316471 14.366641967    -0.000038911  0.000000450  0.069602491
  length of vectors
     9.282618322 13.054589740 14.499657238     0.108199188  0.077093783  0.069602502

VASP's OUTCAR for polymorph F3, relaxed in r2SCAN+D3(BJ)
  FREE ENERGIE OF THE ION-ELECTRON SYSTEM (eV)
  ---------------------------------------------------
  free  energy   TOTEN  =      -567.88602635 eV
  energy  without entropy=     -567.88602635  energy(sigma->0) =     -567.88602635
 Edisp (eV)   -4.94012
  in kB      -1.08576    -1.11397    -1.06503    -0.00496    -0.01486     0.01580
  external pressure =       -1.09 kB  Pullay stress =        0.00 kB
 VOLUME and BASIS-vectors are now :
 -----------------------------------------------------------------------------
  energy-cutoff  :      600.00
  volume of cell :     1766.83
      direct lattice vectors                 reciprocal lattice vectors
     9.352899738  0.001089058  0.002174582     0.106926171 -0.013178069 -0.025476877
     1.637617172 13.280167270  0.003814352    -0.000002668  0.075308122 -0.026239594
     4.000807833  4.957304942 14.227150253    -0.000016343 -0.000018176  0.070299074
  length of vectors
     9.352900054 13.380756603 15.588237229     0.110706543  0.079748539  0.070299078

VASP's OUTCAR for polymorph F3, relaxed in r2SCAN+D4
  FREE ENERGIE OF THE ION-ELECTRON SYSTEM (eV)
  ---------------------------------------------------
  free  energy   TOTEN  =      -566.92848720 eV
  energy  without entropy=     -566.92848720  energy(sigma->0) =     -566.92848720
  Edisp (eV):   -3.91509
  in kB      -1.02247    -1.02116    -0.93992     0.00555     0.00141     0.01294
  external pressure =       -0.99 kB  Pullay stress =        0.00 kB
 VOLUME and BASIS-vectors are now :
 -----------------------------------------------------------------------------
  energy-cutoff  :      600.00
  volume of cell :     1793.41
      direct lattice vectors                 reciprocal lattice vectors
     9.393070784  0.002705548 -0.002084409     0.106459626 -0.013115363 -0.025274476
     1.646938014 13.345862211  0.011734158    -0.000027390  0.074955953 -0.026138054
     4.012362356  4.991666372 14.310369258     0.000015529 -0.000063372  0.069897150
  length of vectors
     9.393071405 13.447103058 15.678088313     0.110201923  0.079382577  0.069897180

VASP's OUTCAR for polymorph F3, relaxed in r2SCAN+rVV10
  FREE ENERGIE OF THE ION-ELECTRON SYSTEM (eV)
  ---------------------------------------------------
  free  energy   TOTEN  =      -549.25425388 eV
  energy  without entropy=     -549.25425388  energy(sigma->0) =     -549.25425388
  in kB      -1.16412    -1.16877    -1.17452     0.01530    -0.00992     0.00505
  external pressure =       -1.17 kB  Pullay stress =        0.00 kB
 VOLUME and BASIS-vectors are now :
 -----------------------------------------------------------------------------
  energy-cutoff  :      600.00
  volume of cell :     1738.95
      direct lattice vectors                 reciprocal lattice vectors
     9.309867465  0.010175288  0.006251106     0.107444401 -0.013116260 -0.025542521
     1.614102874 13.212793496  0.004849769    -0.000065040  0.075701843 -0.026358705
     3.963663698  4.927760045 14.142679489    -0.000047468 -0.000020162  0.070728288
  length of vectors
     9.309875124 13.311020381 15.492218437     0.111214909  0.080159557  0.070728306

VASP's OUTCAR for polymorph F2, relaxed in r2SCAN+D3(BJ)
  FREE ENERGIE OF THE ION-ELECTRON SYSTEM (eV)
  ---------------------------------------------------
  free  energy   TOTEN  =      -567.91131438 eV
  energy  without entropy=     -567.91131438  energy(sigma->0) =     -567.91131438
 Edisp (eV)   -4.98109
  in kB      -0.89515    -0.79044    -0.74616     0.00295    -0.02130     0.01842
  external pressure =       -0.81 kB  Pullay stress =        0.00 kB
 VOLUME and BASIS-vectors are now :
 -----------------------------------------------------------------------------
  energy-cutoff  :      600.00
  volume of cell :     1754.06
      direct lattice vectors                 reciprocal lattice vectors
     6.514923975  0.001713725 -0.002110520     0.153496181 -0.013458303 -0.003369923
     1.446968273 16.501028923  0.008386276    -0.000025145  0.060618918 -0.028396236
     1.028659167  7.645573799 16.320492166     0.000019863 -0.000032889  0.061286818
  length of vectors
     6.514924543 16.564351573 18.051908567     0.154121900  0.066940273  0.061286830

VASP's OUTCAR for polymorph F2, relaxed in r2SCAN+D4
  FREE ENERGIE OF THE ION-ELECTRON SYSTEM (eV)
  ---------------------------------------------------
  free  energy   TOTEN  =      -566.95198026 eV
  energy  without entropy=     -566.95198026  energy(sigma->0) =     -566.95198026
  Edisp (eV):   -3.95643
  in kB      -0.62249    -0.57152    -0.48649    -0.01885    -0.03267     0.00908
  external pressure =       -0.56 kB  Pullay stress =        0.00 kB
 VOLUME and BASIS-vectors are now :
 -----------------------------------------------------------------------------
  energy-cutoff  :      600.00
  volume of cell :     1776.76
      direct lattice vectors                 reciprocal lattice vectors
     6.542658218  0.000929812 -0.007222009     0.152841408 -0.013382142 -0.003233144
     1.451121050 16.571004479  0.011087488    -0.000039803  0.060368784 -0.028286256
     1.019345235  7.681694971 16.392908822     0.000067362 -0.000046727  0.061019694
  length of vectors
     6.542662270 16.634424087 18.132152712     0.153460193  0.066667112  0.061019749

VASP's OUTCAR for polymorph F2, relaxed in r2SCAN+rVV10
  FREE ENERGIE OF THE ION-ELECTRON SYSTEM (eV)
  ---------------------------------------------------
  free  energy   TOTEN  =      -549.29516760 eV
  energy  without entropy=     -549.29516760  energy(sigma->0) =     -549.29516760
  in kB      -1.27251    -1.16686    -1.11405     0.01218    -0.00565    -0.00094
  external pressure =       -1.18 kB  Pullay stress =        0.00 kB
 VOLUME and BASIS-vectors are now :
 -----------------------------------------------------------------------------
  energy-cutoff  :      600.00
  volume of cell :     1734.89
      direct lattice vectors                 reciprocal lattice vectors
     6.490347365  0.000000000 -0.000000000     0.154074958 -0.013449783 -0.003443863
     1.437179267 16.463710838  0.000000000    -0.000000000  0.060739648 -0.028505076
     1.028034469  7.619476305 16.235856030     0.000000000 -0.000000000  0.061592071
  length of vectors
     6.490347365 16.526320184 17.964306140     0.154699223  0.067095784  0.061592071

VASP's OUTCAR for polymorph S370, relaxed in r2SCAN+D3(BJ)
  FREE ENERGIE OF THE ION-ELECTRON SYSTEM (eV)
  ---------------------------------------------------
  free  energy   TOTEN  =      -567.84276235 eV
  energy  without entropy=     -567.84276235  energy(sigma->0) =     -567.84276235
 Edisp (eV)   -4.95804
  in kB      -1.01757    -1.09000    -1.01310     0.00189    -0.01779    -0.00201
  external pressure =       -1.04 kB  Pullay stress =        0.00 kB
 VOLUME and BASIS-vectors are now :
 -----------------------------------------------------------------------------
  energy-cutoff  :      600.00
  volume of cell :     1759.56
      direct lattice vectors                 reciprocal lattice vectors
     9.434759672 -0.001334428 -0.000549250     0.105988148 -0.011495148 -0.021759790
     1.418850629 13.090008945 -0.004147135     0.000009262  0.076384747 -0.026486577
     3.460327810  4.939203083 14.245397778     0.000004089  0.000021794  0.070189560
  length of vectors
     9.434759782 13.166680997 15.469355303     0.108807695  0.080846573  0.070189564

VASP's OUTCAR for polymorph S370, relaxed in r2SCAN+D4
  FREE ENERGIE OF THE ION-ELECTRON SYSTEM (eV)
  ---------------------------------------------------
  free  energy   TOTEN  =      -566.88143561 eV
  energy  without entropy=     -566.88143561  energy(sigma->0) =     -566.88143561
  Edisp (eV):   -3.92871
  in kB      -0.91925    -0.97312    -0.87844     0.00400    -0.00248    -0.00356
  external pressure =       -0.92 kB  Pullay stress =        0.00 kB
 VOLUME and BASIS-vectors are now :
 -----------------------------------------------------------------------------
  energy-cutoff  :      600.00
  volume of cell :     1785.34
      direct lattice vectors                 reciprocal lattice vectors
     9.477089308 -0.000280294 -0.002027403     0.105512667 -0.011436669 -0.021615797
     1.426687765 13.150643252  0.006202447    -0.000003399  0.076054730 -0.026403536
     3.474183010  4.973918832 14.326802424     0.000014933 -0.000034544  0.069807617
  length of vectors
     9.477089529 13.227807619 15.558505193     0.108309570  0.080507569  0.069807628

VASP's OUTCAR for polymorph S370, relaxed in r2SCAN+rVV10
  FREE ENERGIE OF THE ION-ELECTRON SYSTEM (eV)
  ---------------------------------------------------
  free  energy   TOTEN  =      -549.20899761 eV
  energy  without entropy=     -549.20899761  energy(sigma->0) =     -549.20899761
  in kB      -0.90971    -0.93116    -0.92495     0.00073    -0.03337    -0.01862
  external pressure =       -0.92 kB  Pullay stress =        0.00 kB
 VOLUME and BASIS-vectors are now :
 -----------------------------------------------------------------------------
  energy-cutoff  :      600.00
  volume of cell :     1730.06
      direct lattice vectors                 reciprocal lattice vectors
     9.384661768  0.014524748  0.012882303     0.106604358 -0.011395482 -0.021760720
     1.392999374 13.027458670  0.002097250    -0.000082193  0.076774027 -0.026685305
     3.416431999  4.924710959 14.157945209    -0.000096987 -0.000001004  0.070655471
  length of vectors
     9.384681850 13.101722446 15.374400742     0.109397784  0.081279539  0.070655538

VASP's OUTCAR for polymorph S424, relaxed in r2SCAN+D3(BJ)
  FREE ENERGIE OF THE ION-ELECTRON SYSTEM (eV)
  ---------------------------------------------------
  free  energy   TOTEN  =      -283.92788069 eV
  energy  without entropy=     -283.92788069  energy(sigma->0) =     -283.92788069
 Edisp (eV)   -2.47907
  in kB      -1.17375    -1.17913    -1.23442    -0.02572     0.00399     0.01299
  external pressure =       -1.20 kB  Pullay stress =        0.00 kB
 VOLUME and BASIS-vectors are now :
 -----------------------------------------------------------------------------
  energy-cutoff  :      600.00
  volume of cell :      879.83
      direct lattice vectors                 reciprocal lattice vectors
     6.621137654  0.000153917  0.000293495     0.151029976  0.019925002  0.022741435
    -1.250620475  9.481576782 -0.001726294    -0.000003456  0.105471357  0.022645787
    -1.713342271 -3.009262467 14.015192915    -0.000003163  0.000012574  0.071353454
  length of vectors
     6.621137662  9.563699745 14.436649015     0.154026725  0.107875108  0.071353455

VASP's OUTCAR for polymorph S424, relaxed in r2SCAN+D4
  FREE ENERGIE OF THE ION-ELECTRON SYSTEM (eV)
  ---------------------------------------------------
  free  energy   TOTEN  =      -283.44734633 eV
  energy  without entropy=     -283.44734633  energy(sigma->0) =     -283.44734633
  Edisp (eV):   -1.96426
  in kB      -1.12772    -1.17019    -1.15861    -0.03303    -0.00025     0.02341
  external pressure =       -1.15 kB  Pullay stress =        0.00 kB
 VOLUME and BASIS-vectors are now :
 -----------------------------------------------------------------------------
  energy-cutoff  :      600.00
  volume of cell :      893.40
      direct lattice vectors                 reciprocal lattice vectors
     6.655992174 -0.002267259  0.003520952     0.150235413  0.019890588  0.022540163
    -1.260672986  9.524127376 -0.001897259     0.000023858  0.105004139  0.022513757
    -1.714440870 -3.021336453 14.093326810    -0.000037530  0.000009166  0.070952967
  length of vectors
     6.655993491  9.607200542 14.515152153     0.153213491  0.107390591  0.070952977

VASP's OUTCAR for polymorph S424, relaxed in r2SCAN+rVV10
  FREE ENERGIE OF THE ION-ELECTRON SYSTEM (eV)
  ---------------------------------------------------
  free  energy   TOTEN  =      -274.61244340 eV
  energy  without entropy=     -274.61244340  energy(sigma->0) =     -274.61244340
  in kB      -1.41335    -1.44675    -1.53577    -0.01433     0.03462    -0.00947
  external pressure =       -1.47 kB  Pullay stress =        0.00 kB
 VOLUME and BASIS-vectors are now :
 -----------------------------------------------------------------------------
  energy-cutoff  :      600.00
  volume of cell :      868.73
      direct lattice vectors                 reciprocal lattice vectors
     6.595157353 -0.004890321  0.003874164     0.151627689  0.019901346  0.022935554
    -1.238924761  9.447368191 -0.006978138     0.000065188  0.105874880  0.022671729
    -1.717574476 -2.985114125 13.945145664    -0.000042092  0.000047451  0.071714514
  length of vectors
     6.595160304  9.528260544 14.364123921     0.154638479  0.108275120  0.071714543

VASP's OUTCAR for polymorph S434, relaxed in r2SCAN+D3(BJ)
  FREE ENERGIE OF THE ION-ELECTRON SYSTEM (eV)
  ---------------------------------------------------
  free  energy   TOTEN  =      -567.82053861 eV
  energy  without entropy=     -567.82053861  energy(sigma->0) =     -567.82053861
 Edisp (eV)   -4.90149
  in kB      -1.09519    -1.13062    -1.08171     0.00880    -0.00037     0.00905
  external pressure =       -1.10 kB  Pullay stress =        0.00 kB
 VOLUME and BASIS-vectors are now :
 -----------------------------------------------------------------------------
  energy-cutoff  :      600.00
  volume of cell :     1778.45
      direct lattice vectors                 reciprocal lattice vectors
     9.372515470  0.005319578 -0.000920706     0.106699200 -0.012082579 -0.026471077
     1.483675709 13.086635090  0.007053486    -0.000045790  0.076432249 -0.024527914
     4.125307257  4.656560497 14.502761650     0.000006796 -0.000037940  0.068962633
  length of vectors
     9.372517024 13.170473087 15.780741779     0.110595777  0.080271472  0.068962644

VASP's OUTCAR for polymorph S434, relaxed in r2SCAN+D4
  FREE ENERGIE OF THE ION-ELECTRON SYSTEM (eV)
  ---------------------------------------------------
  free  energy   TOTEN  =      -566.87268939 eV
  energy  without entropy=     -566.87268939  energy(sigma->0) =     -566.87268939
  Edisp (eV):   -3.88824
  in kB      -1.01478    -1.00918    -0.95534     0.02800    -0.00148     0.01332
  external pressure =       -0.99 kB  Pullay stress =        0.00 kB
 VOLUME and BASIS-vectors are now :
 -----------------------------------------------------------------------------
  energy-cutoff  :      600.00
  volume of cell :     1804.20
      direct lattice vectors                 reciprocal lattice vectors
     9.413115902  0.009073247 -0.000933571     0.106243753 -0.012050184 -0.026321821
     1.495313387 13.149019810  0.015941204    -0.000075767  0.076089552 -0.024448350
     4.145013884  4.689983929 14.583590490     0.000006884 -0.000083944  0.068595259
  length of vectors
     9.413120321 13.233780194 15.870040987     0.110117121  0.079920883  0.068595310

VASP's OUTCAR for polymorph S434, relaxed in r2SCAN+rVV10
  FREE ENERGIE OF THE ION-ELECTRON SYSTEM (eV)
  ---------------------------------------------------
  free  energy   TOTEN  =      -549.17957238 eV
  energy  without entropy=     -549.17957238  energy(sigma->0) =     -549.17957238
  in kB      -1.20435    -1.20143    -1.15721     0.00538    -0.00208    -0.01931
  external pressure =       -1.19 kB  Pullay stress =        0.00 kB
 VOLUME and BASIS-vectors are now :
 -----------------------------------------------------------------------------
  energy-cutoff  :      600.00
  volume of cell :     1752.38
      direct lattice vectors                 reciprocal lattice vectors
     9.330351399  0.013216108  0.005375551     0.107209317 -0.011928765 -0.026591844
     1.451144040 13.033879099  0.003688319    -0.000094516  0.076740620 -0.024619700
     4.090683912  4.629746726 14.415407321    -0.000039955 -0.000015187  0.069386437
  length of vectors
     9.330362308 13.114413330 15.683501454     0.111100221  0.080593184  0.069386450

VASP's OUTCAR for polymorph S532, relaxed in r2SCAN+D3(BJ)
  FREE ENERGIE OF THE ION-ELECTRON SYSTEM (eV)
  ---------------------------------------------------
  free  energy   TOTEN  =      -283.92561030 eV
  energy  without entropy=     -283.92561030  energy(sigma->0) =     -283.92561030
 Edisp (eV)   -2.47865
  in kB      -1.16590    -1.09516    -1.19183    -0.01713     0.02545    -0.00096
  external pressure =       -1.15 kB  Pullay stress =        0.00 kB
 VOLUME and BASIS-vectors are now :
 -----------------------------------------------------------------------------
  energy-cutoff  :      600.00
  volume of cell :      879.91
      direct lattice vectors                 reciprocal lattice vectors
     6.506378645 -0.001905037  0.001937479     0.153691972  0.016546272  0.027538663
    -1.017110253  9.444101414  0.002070156     0.000025228  0.105884665  0.019390672
    -2.283433938 -2.621686111 14.318945036    -0.000020800 -0.000017547  0.069831018
  length of vectors
     6.506379212  9.498714074 14.734975248     0.157013946  0.107645535  0.069831023

VASP's OUTCAR for polymorph S532, relaxed in r2SCAN+D4
  FREE ENERGIE OF THE ION-ELECTRON SYSTEM (eV)
  ---------------------------------------------------
  free  energy   TOTEN  =      -283.44538851 eV
  energy  without entropy=     -283.44538851  energy(sigma->0) =     -283.44538851
  Edisp (eV):   -1.96341
  in kB      -1.08268    -1.05679    -1.08888    -0.00776     0.03048     0.03335
  external pressure =       -1.08 kB  Pullay stress =        0.00 kB
 VOLUME and BASIS-vectors are now :
 -----------------------------------------------------------------------------
  energy-cutoff  :      600.00
  volume of cell :      893.64
      direct lattice vectors                 reciprocal lattice vectors
     6.538724660 -0.001817772  0.007055353     0.152910199  0.016458137  0.027245848
    -1.022026312  9.486377311  0.005511020     0.000008557  0.105404071  0.019226715
    -2.283595610 -2.627057380 14.402984535    -0.000074907 -0.000048393  0.069409351
  length of vectors
     6.538728719  9.541274687 14.817631488     0.156188141  0.107143291  0.069409409

VASP's OUTCAR for polymorph S532, relaxed in r2SCAN+rVV10
  FREE ENERGIE OF THE ION-ELECTRON SYSTEM (eV)
  ---------------------------------------------------
  free  energy   TOTEN  =      -274.60869885 eV
  energy  without entropy=     -274.60869885  energy(sigma->0) =     -274.60869885
  in kB      -1.04900    -1.01466    -1.14369    -0.06690     0.03591    -0.01764
  external pressure =       -1.07 kB  Pullay stress =        0.00 kB
 VOLUME and BASIS-vectors are now :
 -----------------------------------------------------------------------------
  energy-cutoff  :      600.00
  volume of cell :      865.07
      direct lattice vectors                 reciprocal lattice vectors
     6.471827478 -0.006252782  0.002797849     0.154519735  0.016459943  0.027826960
    -0.999878288  9.396357171 -0.005842253     0.000094421  0.106446383  0.019483513
    -2.284977473 -2.602092819 14.227368371    -0.000030348  0.000040474  0.070289596
  length of vectors
     6.471831103  9.449408384 14.642746322     0.157865822  0.108214827  0.070289614

VASP's OUTCAR for polymorph S338, relaxed in r2SCAN+D3(BJ)
  FREE ENERGIE OF THE ION-ELECTRON SYSTEM (eV)
  ---------------------------------------------------
  free  energy   TOTEN  =      -283.90334545 eV
  energy  without entropy=     -283.90334545  energy(sigma->0) =     -283.90334545
 Edisp (eV)   -2.45502
  in kB      -1.14355    -1.01124    -1.08247     0.02488    -0.01755     0.00858
  external pressure =       -1.08 kB  Pullay stress =        0.00 kB
 VOLUME and BASIS-vectors are now :
 -----------------------------------------------------------------------------
  energy-cutoff  :      600.00
  volume of cell :      890.52
      direct lattice vectors                 reciprocal lattice vectors
     6.521424128 -0.000248864  0.002649002     0.153337858  0.003522431  0.007424496
    -0.213443057  9.297218516 -0.002681658    -0.000000742  0.107562475  0.011931331
    -0.673741548 -1.629235483 14.687724630    -0.000027655  0.000019003  0.068084904
  length of vectors
     6.521424671  9.299668664 14.793160269     0.153557903  0.108222192  0.068084913

VASP's OUTCAR for polymorph S338, relaxed in r2SCAN+D4
  FREE ENERGIE OF THE ION-ELECTRON SYSTEM (eV)
  ---------------------------------------------------
  free  energy   TOTEN  =      -283.43097045 eV
  energy  without entropy=     -283.43097045  energy(sigma->0) =     -283.43097045
  Edisp (eV):   -1.95008
  in kB      -0.99234    -0.89484    -0.95972     0.01575    -0.02387     0.01505
  external pressure =       -0.95 kB  Pullay stress =        0.00 kB
 VOLUME and BASIS-vectors are now :
 -----------------------------------------------------------------------------
  energy-cutoff  :      600.00
  volume of cell :      903.39
      direct lattice vectors                 reciprocal lattice vectors
     6.553354284 -0.005054613  0.004780681     0.152591050  0.003617098  0.007336713
    -0.221339477  9.338271117 -0.000412063     0.000073957  0.107088479  0.011843919
    -0.671073794 -1.632190856 14.761876514    -0.000049415  0.000001818  0.067740020
  length of vectors
     6.553357977  9.340893896 14.866989784     0.152810141  0.107741479  0.067740038

VASP's OUTCAR for polymorph S338, relaxed in r2SCAN+rVV10
  FREE ENERGIE OF THE ION-ELECTRON SYSTEM (eV)
  ---------------------------------------------------
  free  energy   TOTEN  =      -274.58925446 eV
  energy  without entropy=     -274.58925446  energy(sigma->0) =     -274.58925446
  in kB      -1.32554    -1.25239    -1.26828     0.00304    -0.03220    -0.01812
  external pressure =       -1.28 kB  Pullay stress =        0.00 kB
 VOLUME and BASIS-vectors are now :
 -----------------------------------------------------------------------------
  energy-cutoff  :      600.00
  volume of cell :      878.30
      direct lattice vectors                 reciprocal lattice vectors
     6.492161785  0.002010879  0.002443494     0.154027935  0.003585224  0.007578159
    -0.214995921  9.257890200 -0.010059819    -0.000037919  0.108027962  0.011845695
    -0.681718538 -1.602762163 14.614361910    -0.000025779  0.000073762  0.068432728
  length of vectors
     6.492162556  9.260391753 14.717783826     0.154255914  0.108675492  0.068432772

VASP's OUTCAR for polymorph S348, relaxed in r2SCAN+D3(BJ)
  FREE ENERGIE OF THE ION-ELECTRON SYSTEM (eV)
  ---------------------------------------------------
  free  energy   TOTEN  =      -283.90262274 eV
  energy  without entropy=     -283.90262274  energy(sigma->0) =     -283.90262274
 Edisp (eV)   -2.53918
  in kB      -1.21565    -1.07023    -1.10078    -0.02806    -0.00754     0.03160
  external pressure =       -1.13 kB  Pullay stress =        0.00 kB
 VOLUME and BASIS-vectors are now :
 -----------------------------------------------------------------------------
  energy-cutoff  :      600.00
  volume of cell :      859.60
      direct lattice vectors                 reciprocal lattice vectors
     7.488883332 -0.007305162  0.011838177     0.133555949  0.031530543  0.003836326
    -2.146154033  9.090289865  0.002570688     0.000094842  0.110027651  0.007898673
    -0.148756657 -0.906496668 12.629185644    -0.000125210 -0.000051952  0.079176465
  length of vectors
     7.488896251  9.340200939 12.662550879     0.137281040  0.110310843  0.079176581

VASP's OUTCAR for polymorph S348, relaxed in r2SCAN+D4
  FREE ENERGIE OF THE ION-ELECTRON SYSTEM (eV)
  ---------------------------------------------------
  free  energy   TOTEN  =      -283.38918927 eV
  energy  without entropy=     -283.38918927  energy(sigma->0) =     -283.38918927
  Edisp (eV):   -1.97162
  in kB      -1.21379    -1.10607    -1.12497    -0.03092    -0.02201     0.02590
  external pressure =       -1.15 kB  Pullay stress =        0.00 kB
 VOLUME and BASIS-vectors are now :
 -----------------------------------------------------------------------------
  energy-cutoff  :      600.00
  volume of cell :      882.12
      direct lattice vectors                 reciprocal lattice vectors
     7.543798687 -0.005456371  0.047300821     0.132562569  0.031179683  0.003061159
    -2.159588132  9.178874252  0.028146569     0.000032357  0.108930728  0.007405118
    -0.090474619 -0.865837490 12.737034092    -0.000492362 -0.000356508  0.078483481
  length of vectors
     7.543948951  9.429546418 12.766749691     0.136214456  0.109182142  0.078485835

VASP's OUTCAR for polymorph S348, relaxed in r2SCAN+rVV10
  FREE ENERGIE OF THE ION-ELECTRON SYSTEM (eV)
  ---------------------------------------------------
  free  energy   TOTEN  =      -274.61591469 eV
  energy  without entropy=     -274.61591469  energy(sigma->0) =     -274.61591469
  in kB      -1.17152    -1.08997    -1.11121    -0.02705    -0.02188     0.01766
  external pressure =       -1.12 kB  Pullay stress =        0.00 kB
 VOLUME and BASIS-vectors are now :
 -----------------------------------------------------------------------------
  energy-cutoff  :      600.00
  volume of cell :      845.16
      direct lattice vectors                 reciprocal lattice vectors
     7.454602441  0.009653997  0.007617233     0.134099773  0.031783829  0.004288242
    -2.139231549  9.023629681  0.015149166    -0.000151859  0.110770336  0.008227816
    -0.180440561 -0.933057117 12.558332306    -0.000081155 -0.000152901  0.079615881
  length of vectors
     7.454612584  9.273749713 12.594239346     0.137881652  0.111075593  0.079616069

VASP's OUTCAR for AlCl3, relaxed in r2SCAN+D3(BJ)
  FREE ENERGIE OF THE ION-ELECTRON SYSTEM (eV)
  ---------------------------------------------------
  free  energy   TOTEN  =       -64.72326732 eV
  energy  without entropy=      -64.72326732  energy(sigma->0) =      -64.72326732
 Edisp (eV)   -0.81287
  in kB      -0.18586    -0.19579    -0.23115     0.00000     0.00000     0.00480
  external pressure =       -0.20 kB  Pullay stress =        0.00 kB
 VOLUME and BASIS-vectors are now :
 -----------------------------------------------------------------------------
  energy-cutoff  :      600.00
  volume of cell :      176.95
      direct lattice vectors                 reciprocal lattice vectors
     2.960570383 -5.124241218 -0.000083083     0.168887942 -0.097575422  0.055850122
     2.960570383  5.124241218 -0.000083083     0.168887942  0.097575422  0.055850122
    -1.928658491  0.000000000  5.832165713     0.000004812 -0.000000000  0.171464483
  length of vectors
     5.918008539  5.918008539  6.142790936     0.202887496  0.202887496  0.171464483

VASP's OUTCAR for AlCl3, relaxed in r2SCAN+D4
  FREE ENERGIE OF THE ION-ELECTRON SYSTEM (eV)
  ---------------------------------------------------
  free  energy   TOTEN  =       -64.60566950 eV
  energy  without entropy=      -64.60566950  energy(sigma->0) =      -64.60566950
  Edisp (eV):   -0.68867
  in kB      -0.19375    -0.19782    -0.20600     0.00000     0.00000     0.00383
  external pressure =       -0.20 kB  Pullay stress =        0.00 kB
 VOLUME and BASIS-vectors are now :
 -----------------------------------------------------------------------------
  energy-cutoff  :      600.00
  volume of cell :      178.47
      direct lattice vectors                 reciprocal lattice vectors
     2.964379631 -5.131075497  0.000440328     0.168661112 -0.097445458  0.055490375
     2.964379631  5.131075497  0.000440328     0.168661112  0.097445458  0.055490375
    -1.930112675  0.000000000  5.866512024    -0.000025319  0.000000000  0.170450709
  length of vectors
     5.925831802  5.925831802  6.175864172     0.202537329  0.202537329  0.170450711

VASP's OUTCAR for AlCl3, relaxed in r2SCAN+rVV10
  FREE ENERGIE OF THE ION-ELECTRON SYSTEM (eV)
  ---------------------------------------------------
  free  energy   TOTEN  =       -62.51160648 eV
  energy  without entropy=      -62.51160648  energy(sigma->0) =      -62.51160648
  in kB       0.01846    -0.01221    -0.24333     0.00000     0.00000    -0.00934
  external pressure =       -0.08 kB  Pullay stress =        0.00 kB
 VOLUME and BASIS-vectors are now :
 -----------------------------------------------------------------------------
  energy-cutoff  :      600.00
  volume of cell :      175.92
      direct lattice vectors                 reciprocal lattice vectors
     2.958509340 -5.121059062 -0.003171596     0.169063975 -0.097636054  0.055917926
     2.958509340  5.121059062 -0.003171596     0.169063975  0.097636054  0.055917926
    -1.920928302 -0.000000000  5.807793598     0.000184649 -0.000000000  0.172243500
  length of vectors
     5.914222982  5.914222982  6.117224208     0.203081858  0.203081858  0.172243599
